# Excerpts of the magnetic runs: Cs8Sr2Mn2HgPb3Br24 (part 2 of 3)

These runs are our DFT code's, and start from VASP's structure. Unless another functional is named they are based on r²SCAN, with a Hubbard U where the polymorph has one.

The nominal charges in Cs8Sr2Mn2HgPb3Br24 are Cs +1, Sr +2, Mn +2, Hg +2, Pb +2 and Br -1.

The lowest order's own cell after that relaxation, and its moments over 0.3 μB, polymorph S242
a = -11.0653   0.0041   0.0018  (Å; length 11.065)
b =  -0.0158  -0.0898 -11.4979  (Å; length 11.498)
c =  -0.0651 -22.9557   0.0032  (Å; length 22.956)
element  fractional position   moment (μB)
Mn       0.1317 0.6361 0.3141  +4.59
Mn       0.6312 0.6359 0.3136  -4.61
Mn       0.1317 0.6361 0.8141  -4.59
Mn       0.6312 0.6359 0.8136  +4.61

Starting structure, polymorph S295, as r²SCAN+rVV10 relaxed it
atoms  volume (Å³ an atom)
40     36.275

Our DFT code, linear response in r²SCAN+U, polymorph S295, in a first state, with U in = Mn 4.0 eV, cell repeated 1×1×1
Crystal: 40 atoms, lattice volume = 1450.986 Å³
Mn (atom 0 and its equivalents): n₀ = 5.1923, χ₀ = -0.0527 eV⁻¹, χ = -0.0462 eV⁻¹, U = 2.669 eV
Mn (atom 1 and its equivalents): n₀ = 5.2141, χ₀ = -0.0611 eV⁻¹, χ = -0.0518 eV⁻¹, U = 2.943 eV

Our DFT code, linear response in r²SCAN+U, polymorph S295, in the lowest state of the search below, with U in = Mn 2.81 eV, cell repeated 1×1×1
Crystal: 40 atoms, lattice volume = 1450.986 Å³
Mn (atom 0 and its equivalents): n₀ = 5.2179, χ₀ = -0.0631 eV⁻¹, χ = -0.0535 eV⁻¹, U = 2.842 eV
Mn (atom 1 and its equivalents): n₀ = 5.2428, χ₀ = -0.0734 eV⁻¹, χ = -0.0598 eV⁻¹, U = 3.086 eV

U by element, polymorph S295. The U used comes from the state before the last search, as the mean over that element's sites, and the last column is how far it moves when recalculated in that search's lowest state
element  U used (eV)  from             change (eV)
Mn       2.81         linear response  0.15

Occupation-matrix control in r²SCAN+U, polymorph S295, Mn with 5 electrons: 5 of 5 starts converged (the shell has 1 high-spin filling), and the lowest 5 are listed
start                        above lowest (eV an ion)  gap (eV)  moments (μB)
↑ z2 xz yz x2-y2 xy, ↓ none  0.0000                    2.76      Mn +4.52,+4.44
↑ xz yz x2-y2 xy, ↓ yz       2.0164                    2.35      Mn +2.77,+2.71
↑ xz yz xy, ↓ xz yz          2.4916                    2.75      Mn +0.94,+0.90
↑ xz yz xy, ↓ xz xy          2.4950                    2.76      Mn +0.93,+0.90
↑ xz yz x2-y2 xy, ↓ xz       2.6872                    0.81      Mn +2.86,+2.76

Our DFT code, U-ramping in r²SCAN+U, polymorph S295 (some columns)
ramp step   1: up U = 0.0000 eV  F+E_penalty+E_count = -177091.05951675 eV  (n_scf = 21, accepted)
ramp step   2: up U = 0.2500 eV  F+E_penalty+E_count = -177090.97882940 eV  (n_scf = 10, accepted)
ramp step   3: up U = 0.5000 eV  F+E_penalty+E_count = -177090.90011868 eV  (n_scf = 10, accepted)
ramp step   4: up U = 1.0000 eV  F+E_penalty+E_count = -177090.74843481 eV  (n_scf = 11, accepted)
ramp step   5: up U = 1.5000 eV  F+E_penalty+E_count = -177090.60409182 eV  (n_scf = 11, accepted)
ramp step   6: up U = 2.2500 eV  F+E_penalty+E_count = -177090.40056302 eV  (n_scf = 11, accepted)
ramp step   7: up U = 2.8100 eV  F+E_penalty+E_count = -177090.25815310 eV  (n_scf = 11, accepted)

The routes to the ground state at that U, polymorph S295. Each is named for its start, which the run is free to leave. The fillings tried have the nominal charge's count of electrons, or one within an electron of it. Where none of them beat the state that the search began with, an element's lowest filling is that state's
route                          E (eV)         gap (eV)  moments (μB)
lowest of all                  -177090.26519  2.762     Mn +4.51,-4.43
each element's lowest filling  -177090.25815  2.757     Mn +4.52,+4.44
Our code's search              -177090.26519  2.762     Mn +4.51,-4.43
U-ramping                      -177090.25815  2.757     Mn +4.52,+4.44

The state that goes on, after relaxation of the cell and atoms in r²SCAN+U+D4, polymorph S295
state      atoms  volume (Å³ an atom)  space group  E (eV)         gap (eV)  moments (μB)
filling 1  40     37.197               P1           -177093.36246  2.761     Mn +4.55,+4.47

The primitive cell to which the supercells and wavevectors below refer, and its spins, polymorph S295
a =   9.2680  -0.0060   0.0012  (Å; length 9.268)
b =   4.5437   9.6359   0.0007  (Å; length 10.653)
c =   4.5957  -0.2532  16.6559  (Å; length 17.280)
element  fractional position   moment (μB)
Mn       0.4654 0.3633 0.9403  +4.55
Mn       0.0810 0.1477 0.9493  +4.47

Collinear spin orders in r²SCAN+U, polymorph S295: the lowest 11 of 11, each against parallel spins in its own supercell (rows of the matrix on the primitive cell)
supercell    spins  above parallel (meV a primitive cell)  gap (eV)
100/011/002  uddu   -5.605                                 2.79
100/010/001  ud     -5.598                                 2.76
101/011/002  uddu   -3.561                                 2.79
101/010/002  uddu   -3.545                                 2.79
101/011/002  uuud   -2.816                                 2.76
101/010/002  uuud   -2.815                                 2.75
100/010/002  uuud   -2.800                                 2.75
100/011/002  uuud   -2.799                                 2.75
101/010/002  uudd   -2.117                                 2.78
101/011/002  uudd   -2.101                                 2.79
100/011/002  uudd   0.006                                  2.79

The order that is called the lowest from here on, polymorph S295
ud in 100/010/001
It lies 0.006 meV a primitive cell above uddu in 100/011/002, and is taken because a near-tie goes to the earlier supercell in a fixed list, and to parallel spins.

Heisenberg fit, E = −Σ J s·s′ over pairs of unit spins within 13.68 Å, polymorph S295: 11 orders, rms energy 3.417 meV, rms miss of an order that is left out 0.002 meV
pair   distance (Å)  pairs a cell  J (meV)         error (meV)
Mn–Mn  4.96–4.96     1             -1.762          0.001
Mn–Mn  5.20–5.20     1             -1.040          0.001
Mn–Mn  7.56–7.56     1             0.005           0.001
Mn–Mn  9.27–9.27     2             -0.008          0.001
Mn–Mn  10.65–10.65   2             -0.000          0.001
Mn–Mn  10.74–10.74   2             -0.000          0.001
Mn–Mn  11.72–11.72   1             not determined
Mn–Mn  11.93–11.93   1             not determined
Mn–Mn  11.99–11.99   1             not determined

Our DFT code, HSE06, polymorph S295, the lowest order, run in supercell 100/011/002
Crystal: 80 atoms, lattice volume = 2975.747 Å³
Magnetization: 0.0000 μB (352.0000 up, 352.0000 down)
Absolute magnetization: 20.0754 μB (∫|ρ↑−ρ↓|, with the PAW one-centre terms)
E sigma→0 (E₀):  -353490.934926 eV

Our DFT code, HSE06, polymorph S295, a rival (uddu in 100/011/002), run in supercell 100/011/002
Crystal: 80 atoms, lattice volume = 2975.747 Å³
Magnetization: 0.0000 μB (352.0000 up, 352.0000 down)
Absolute magnetization: 20.0823 μB (∫|ρ↑−ρ↓|, with the PAW one-centre terms)
E sigma→0 (E₀):  -353490.934886 eV

That rival above the lowest order, polymorph S295. It is the closest among the orders that fit one supercell with the lowest, kept their moments before the hybrid and differ from it in the fitted pairs' alignments. The hybrid's difference is rounded to a hundredth of a meV
functional  meV a primitive cell
r²SCAN+U    -0.006
HSE06       0.020

Classical Monte Carlo on the fitted couplings, without anisotropy, polymorph S295. Those that aren't determined keep the damped fit's own values. The order parameter m is the root of the spins' share in their strongest wavevector, and the other columns are the largest cell's. χ is from the net moment's mean square with nothing subtracted, so in a cell with a net moment it grows with the cell
T (K)  m, 384 spins  m, 1440 spins  m, 4032 spins  C (k_B a spin)  χ (μB/T a spin)  net moment / saturation  wavevector
0.219  0.443         0.358          0.295          0.90            0.15             0.001                    0 0.5 0.125
0.29   0.426         0.331          0.313          1.03            0.143            0.001                    0 0.5 0.25
0.385  0.406         0.351          0.264          0.93            0.167            0.002                    0 0.429 0.375
0.511  0.413         0.287          0.234          1.00            0.161            0.002                    0 0.5 0.375
0.678  0.428         0.272          0.203          1.09            0.152            0.002                    0 0.5 0.375
0.9    0.387         0.253          0.184          0.95            0.151            0.003                    0 0.429 0
1.2    0.376         0.245          0.176          0.84            0.171            0.003                    0 0.5 0.125

Peaks in that Monte Carlo, polymorph S295
spins  peak of m's variance (K)  maximum of smoothed C (K)  its height (k_B a spin)
384    0.44                      0.728                      1.06
1440   0.38                      2.79                       1.10
4032   0.55                      0.27                       1.13
peak of m's variance for 8 sets of couplings drawn from the fit's errors, each cooled through half as many temperatures, 384 spins (K): 0.29, 0.25, 0.26, 0.25, 0.25, 0.45, 0.22, 0.29
their standard deviation (K): 0.07
m at the lowest temperature (0.219 K), from the smallest cell to the largest: 0.443, 0.358, 0.295
the largest cell's strongest wavevector at the 14 temperatures below the peak: 0 0.5 0.25 at 5; 0 0.5 0.125 at 4; 0 0.5 0.375 at 3; 0 0.429 0.375 at 2
its highest m there: 0.423, too low to establish an order with one wavevector
the fitted pairs don't join the spins along all three axes, as the next ones lie beyond the fit's reach. So a Monte Carlo peak on those couplings is that of separate sheets, chains or clusters, and no three-dimensional ordering temperature

The lowest order after its own relaxation in r²SCAN+U+D4, polymorph S295
state         atoms  volume (Å³ an atom)  space group  E (eV)         gap (eV)  moments (μB)
lowest order  40     37.178               P1           -177093.36846  2.765     Mn +4.54,-4.47



Our DFT code, the lowest of the runs with spin–orbit coupling, polymorph S295. Fully relativistic potentials give this energy a zero of its own.
Magnetization: |M| = 0.0002 μB,  M = (+0.0002, -0.0001, +0.0001) μB
E sigma→0 (E₀):  -176768.595648 eV
--- Hubbard shell moments (per corrected site; Tr N in electrons; μ in μ_B) ---
  shell 0 (Mn): Tr N=5.2087  μ_S=(-1.9840, -4.2820, +0.6639)  μ_L=(-0.0046, -0.0072, +0.0021)  μ=(-1.9886, -4.2892, +0.6660)
  shell 1 (Mn): Tr N=5.2319  μ_S=(+1.9702, +4.2524, -0.6592)  μ_L=(+0.0027, +0.0098, -0.0002)  μ=(+1.9729, +4.2622, -0.6594)



Our DFT code, high-frequency dielectric tensor by linear response in HSE06, polymorph S295, and the hybrid's share of exact exchange
  3.298    0.014   -0.006
  0.014    3.150    0.007
 -0.006    0.007    3.172
3 / trace = 3 / 9.620 = 0.312
Our DFT code warned that the k-mesh looks too coarse for this response.

On the structure relaxed in r2SCAN+EpsX+D4, polymorph S295 (40 atoms, P1, 36.651 Å³ an atom). The gaps are between the points of a coarse k-mesh, and so are upper limits
method and order                E (eV)         gap (eV)  net moment (μB)  moments (μB)
r2SCAN+EpsX+D4, lowest order    -177067.70288  4.895     0.0              Mn +4.57,-4.49
r2SCAN+EpsX+D4, parallel spins  -177067.69467  4.896     10.0             Mn +4.57,+4.50
HSE06+D4, lowest order          -176753.41088  3.527     0.0              Mn +4.50,-4.42

The lowest order's own cell after that relaxation, and its moments over 0.3 μB, polymorph S295
a =   9.2204  -0.0061  -0.0002  (Å; length 9.220)
b =   4.5203   9.5871  -0.0057  (Å; length 10.599)
c =   4.5695  -0.2618  16.5795  (Å; length 17.200)
element  fractional position   moment (μB)
Mn       0.4663 0.3614 0.9414  +4.57
Mn       0.0802 0.1497 0.9493  -4.49

Starting structure, polymorph S369, as r²SCAN+rVV10 relaxed it
atoms  volume (Å³ an atom)
40     37.208

Our DFT code, linear response in r²SCAN+U, polymorph S369, in a first state, with U in = Mn 4.0 eV, cell repeated 1×1×1
Crystal: 40 atoms, lattice volume = 1488.339 Å³
Mn (atom 0 and its equivalents): n₀ = 5.2063, χ₀ = -0.0549 eV⁻¹, χ = -0.0477 eV⁻¹, U = 2.752 eV
Mn (atom 1 and its equivalents): n₀ = 5.2071, χ₀ = -0.0533 eV⁻¹, χ = -0.0468 eV⁻¹, U = 2.600 eV

Our DFT code, linear response in r²SCAN+U, polymorph S369, in the lowest state of the search below, with U in = Mn 2.68 eV, cell repeated 1×1×1
Crystal: 40 atoms, lattice volume = 1488.339 Å³
Mn (atom 0 and its equivalents): n₀ = 5.2353, χ₀ = -0.0665 eV⁻¹, χ = -0.0557 eV⁻¹, U = 2.929 eV
Mn (atom 1 and its equivalents): n₀ = 5.2363, χ₀ = -0.0642 eV⁻¹, χ = -0.0545 eV⁻¹, U = 2.772 eV

U by element, polymorph S369. The U used comes from the state before the last search, as the mean over that element's sites, and the last column is how far it moves when recalculated in that search's lowest state
element  U used (eV)  from             change (eV)
Mn       2.68         linear response  0.17

Occupation-matrix control in r²SCAN+U, polymorph S369, Mn with 5 electrons: 5 of 5 starts converged (the shell has 1 high-spin filling), and the lowest 5 are listed
start                        above lowest (eV an ion)  gap (eV)  moments (μB)
↑ z2 xz yz x2-y2 xy, ↓ none  0.0000                    2.61      Mn +4.54,+4.57
↑ xz yz x2-y2 xy, ↓ xy       0.0000                    2.61      Mn +4.54,+4.57
↑ xz yz x2-y2 xy, ↓ xz       2.4687                    1.09      Mn +2.87,+2.90
↑ xz yz xy, ↓ xz xy          3.7155                    2.32      Mn +0.96,+0.97
↑ xz yz xy, ↓ yz xy          3.7156                    2.32      Mn +0.96,+0.97

Our DFT code, U-ramping in r²SCAN+U, polymorph S369 (some columns)
ramp step   1: up U = 0.0000 eV  F+E_penalty+E_count = -177091.16142247 eV  (n_scf = 21, accepted)
ramp step   2: up U = 0.2500 eV  F+E_penalty+E_count = -177091.08488096 eV  (n_scf = 9, accepted)
ramp step   3: up U = 0.5000 eV  F+E_penalty+E_count = -177091.01007563 eV  (n_scf = 9, accepted)
ramp step   4: up U = 1.0000 eV  F+E_penalty+E_count = -177090.86552311 eV  (n_scf = 10, accepted)
ramp step   5: up U = 1.5000 eV  F+E_penalty+E_count = -177090.72747371 eV  (n_scf = 10, accepted)
ramp step   6: up U = 2.2500 eV  F+E_penalty+E_count = -177090.53198596 eV  (n_scf = 11, accepted)
ramp step   7: up U = 2.6800 eV  F+E_penalty+E_count = -177090.42587327 eV  (n_scf = 10, accepted)

The routes to the ground state at that U, polymorph S369. Each is named for its start, which the run is free to leave. The fillings tried have the nominal charge's count of electrons, or one within an electron of it. Where none of them beat the state that the search began with, an element's lowest filling is that state's
route                          E (eV)         gap (eV)  moments (μB)
lowest of all                  -177090.43585  2.61      Mn +4.54,-4.57
each element's lowest filling  -177090.42587  2.608     Mn +4.54,+4.57
Our code's search              -177090.43585  2.61      Mn +4.54,-4.57
U-ramping                      -177090.42587  2.608     Mn +4.54,+4.57

The state that goes on, after relaxation of the cell and atoms in r²SCAN+U+D4, polymorph S369
state      atoms  volume (Å³ an atom)  space group  E (eV)         gap (eV)  moments (μB)
filling 1  40     38.142               P1           -177093.45292  2.624     Mn +4.58,+4.59

The primitive cell to which the supercells and wavevectors below refer, and its spins, polymorph S369
a =   0.0927  -8.0120  -0.0877  (Å; length 8.013)
b = -13.8330   0.1577  -0.0515  (Å; length 13.834)
c =   4.3666  -0.2029 -13.7532  (Å; length 14.431)
element  fractional position   moment (μB)
Mn       0.4888 0.8950 0.7453  +4.58
Mn       0.4967 0.9968 0.9926  +4.59

Collinear spin orders in r²SCAN+U, polymorph S369: the lowest 9 of 9, each against parallel spins in its own supercell (rows of the matrix on the primitive cell)
supercell    spins  above parallel (meV a primitive cell)  gap (eV)
110/020/001  uddu   -7.882                                 2.63
101/010/002  uddu   -7.865                                 2.63
100/010/002  uddu   -7.831                                 2.62
100/010/001  ud     -7.817                                 2.62
101/010/002  uuud   -4.038                                 2.61
100/010/002  uuud   -3.908                                 2.61
101/010/002  uudd   -0.176                                 2.62
110/020/001  uudd   -0.157                                 2.62
100/010/002  uudd   0.015                                  2.62

The order that is called the lowest from here on, polymorph S369
uddu in 101/010/002
It lies 0.017 meV a primitive cell above uddu in 110/020/001, and is taken because a near-tie goes to the earlier supercell in a fixed list, and to parallel spins.

Heisenberg fit, E = −Σ J s·s′ over pairs of unit spins within 13.5 Å, polymorph S369: 9 orders, rms energy 5.558 meV, rms miss of an order that is left out 0.032 meV
pair   distance (Å)  pairs a cell  J (meV)         error (meV)
Mn–Mn  3.42–3.42     1             -3.885          0.011
Mn–Mn  8.01–8.01     2             -0.028          0.005
Mn–Mn  8.59–8.59     1             -0.018          0.018
Mn–Mn  8.83–8.83     1             not determined
Mn–Mn  11.36–11.36   1             -0.001          0.009

Our DFT code, HSE06, polymorph S369, the lowest order, run in supercell 101/010/002
Crystal: 80 atoms, lattice volume = 3051.371 Å³
Magnetization: 0.0000 μB (352.0000 up, 352.0000 down)
Absolute magnetization: 19.9152 μB (∫|ρ↑−ρ↓|, with the PAW one-centre terms)
E sigma→0 (E₀):  -353491.308507 eV

Our DFT code, HSE06, polymorph S369, a rival (ud in 100/010/001), run in supercell 101/010/002
Crystal: 80 atoms, lattice volume = 3051.371 Å³
Magnetization: 0.0000 μB (352.0000 up, 352.0000 down)
Absolute magnetization: 19.9324 μB (∫|ρ↑−ρ↓|, with the PAW one-centre terms)
E sigma→0 (E₀):  -353491.307875 eV


Classical Monte Carlo on the fitted couplings, without anisotropy, polymorph S369. Those that aren't determined keep the damped fit's own values. The order parameter m is the root of the spins' share in their strongest wavevector, and the other columns are the largest cell's. χ is from the net moment's mean square with nothing subtracted, so in a cell with a net moment it grows with the cell
T (K)  m, 384 spins  m, 1536 spins  m, 3600 spins  C (k_B a spin)  χ (μB/T a spin)  net moment / saturation  wavevector
0.307  0.209         0.120          0.082          0.67            0.0978           0.001                    0.444 0.1 0.4
0.408  0.197         0.111          0.076          0.58            0.106            0.001                    0.444 0.7 0.7
0.541  0.193         0.105          0.073          0.52            0.0977           0.002                    0.389 0.8 0.1
0.718  0.181         0.103          0.071          0.42            0.102            0.002                    0.5 0.2 0.3

Peaks in that Monte Carlo, polymorph S369
spins  peak of m's variance (K)  maximum of smoothed C (K)  its height (k_B a spin)
384    0.38                      0.307                      0.64
1536   0.35                      0.47                       0.62
3600   0.38                      0.307 (the coldest run)    0.62
peak of m's variance for 8 sets of couplings drawn from the fit's errors, each cooled through half as many temperatures, 384 spins (K): 0.36, 0.31, 0.35, 0.43, 0.33, 0.34, 0.36, 0.35
their standard deviation (K): 0.04
m at the lowest temperature (0.307 K), from the smallest cell to the largest: 0.209, 0.120, 0.082
the largest cell's strongest wavevector at the 4 temperatures below the peak: 0.444 0.1 0.4 at 1; 0.5 0.1 0.7 at 1; 0.5 0.4 0.6 at 1; 0.444 0.4 0.3 at 1
its highest m there: 0.082, too low to establish an order with one wavevector
the fitted pairs don't join the spins along all three axes, as the next ones lie beyond the fit's reach. So a Monte Carlo peak on those couplings is that of separate sheets, chains or clusters, and no three-dimensional ordering temperature

The lowest order after its own relaxation in r²SCAN+U+D4, polymorph S369. A supercell has its own k-mesh, so this energy doesn't compare with the primitive cell's
state         atoms  volume (Å³ an atom)  space group  E (eV)        gap (eV)  moments (μB)
lowest order  80     38.123               P1           -354186.9217  2.628     Mn +4.58,-4.59,-4.58,+4.59



Our DFT code, the lowest of the runs with spin–orbit coupling, polymorph S369. Fully relativistic potentials give this energy a zero of its own.
Magnetization: |M| = 0.0000 μB,  M = (+0.0000, +0.0000, -0.0000) μB
E sigma→0 (E₀):  -353537.578459 eV
--- Hubbard shell moments (per corrected site; Tr N in electrons; μ in μ_B) ---
  shell 0 (Mn): Tr N=5.2221  μ_S=(+2.2815, -1.4839, +3.8931)  μ_L=(+0.0036, -0.0023, +0.0062)  μ=(+2.2850, -1.4862, +3.8993)
  shell 1 (Mn): Tr N=5.2294  μ_S=(-2.2814, +1.4839, -3.8931)  μ_L=(-0.0041, +0.0029, -0.0066)  μ=(-2.2855, +1.4868, -3.8997)
  shell 2 (Mn): Tr N=5.2221  μ_S=(-2.2815, +1.4839, -3.8931)  μ_L=(-0.0036, +0.0023, -0.0062)  μ=(-2.2850, +1.4862, -3.8993)
  shell 3 (Mn): Tr N=5.2294  μ_S=(+2.2814, -1.4839, +3.8931)  μ_L=(+0.0041, -0.0029, +0.0066)  μ=(+2.2855, -1.4868, +3.8997)



Our DFT code, high-frequency dielectric tensor by linear response in HSE06, polymorph S369, and the hybrid's share of exact exchange
  3.099   -0.013   -0.007
 -0.013    3.164    0.007
 -0.007    0.007    3.321
3 / trace = 3 / 9.583 = 0.313
Our DFT code warned that the k-mesh looks too coarse for this response.

On the structure relaxed in r2SCAN+EpsX+D4, polymorph S369 (80 atoms, P1, 37.658 Å³ an atom). The gaps are between the points of a coarse k-mesh, and so are upper limits
method and order                E (eV)         gap (eV)  net moment (μB)  moments (μB)
r2SCAN+EpsX+D4, lowest order    -354135.28047  4.78      0.0              Mn +4.59,-4.60,-4.59,+4.60
r2SCAN+EpsX+D4, parallel spins  -354135.26204  4.772     20.0             Mn +4.59,+4.60,+4.59,+4.60
HSE06+D4, lowest order          -353506.71276  3.43      0.0              Mn +4.53,-4.54,-4.53,+4.54

The lowest order's own cell after that relaxation, and its moments over 0.3 μB, polymorph S369
a = -13.7041   0.1917  -0.0179  (Å; length 13.705)
b =  -0.2240  15.9783   0.1350  (Å; length 15.980)
c =   4.2481   7.8110 -13.6888  (Å; length 16.323)
element  fractional position   moment (μB)
Mn       0.8970 0.8834 0.7481  +4.59
Mn       0.9975 0.7597 0.9927  -4.60
Mn       0.8970 0.3834 0.7481  -4.59
Mn       0.9975 0.2597 0.9927  +4.60

Starting structure, polymorph S446, as r²SCAN+rVV10 relaxed it
atoms  volume (Å³ an atom)
40     36.754

Our DFT code, linear response in r²SCAN+U, polymorph S446, in a first state, with U in = Mn 4.0 eV, cell repeated 1×1×1
Crystal: 40 atoms, lattice volume = 1470.177 Å³
Mn (atom 0 and its equivalents): n₀ = 5.1861, χ₀ = -0.0529 eV⁻¹, χ = -0.0461 eV⁻¹, U = 2.782 eV
Mn (atom 1 and its equivalents): n₀ = 5.1960, χ₀ = -0.0554 eV⁻¹, χ = -0.0477 eV⁻¹, U = 2.899 eV

Our DFT code, linear response in r²SCAN+U, polymorph S446, in the lowest state of the search below, with U in = Mn 2.84 eV, cell repeated 1×1×1
Crystal: 40 atoms, lattice volume = 1470.177 Å³
Mn (atom 0 and its equivalents): n₀ = 5.2103, χ₀ = -0.0634 eV⁻¹, χ = -0.0533 eV⁻¹, U = 2.962 eV
Mn (atom 1 and its equivalents): n₀ = 5.2207, χ₀ = -0.0662 eV⁻¹, χ = -0.0550 eV⁻¹, U = 3.074 eV

U by element, polymorph S446. The U used comes from the state before the last search, as the mean over that element's sites, and the last column is how far it moves when recalculated in that search's lowest state
element  U used (eV)  from             change (eV)
Mn       2.84         linear response  0.18

Occupation-matrix control in r²SCAN+U, polymorph S446, Mn with 5 electrons: 5 of 5 starts converged (the shell has 1 high-spin filling), and the lowest 5 are listed
start                        above lowest (eV an ion)  gap (eV)  moments (μB)
↑ z2 xz yz x2-y2 xy, ↓ none  0.0000                    1.93      Mn +4.58,+4.57
↑ xz yz x2-y2 xy, ↓ xy       1.0251                    1.85      Mn +2.83,+4.57
↑ xz yz x2-y2 xy, ↓ yz       2.5991                    0.89      Mn +2.90,+2.89
↑ xz yz xy, ↓ xz yz          3.9392                    1.80      Mn +0.96,+0.96
↑ xz yz xy, ↓ yz xy          3.9583                    1.83      Mn +0.96,+0.96

Our DFT code, U-ramping in r²SCAN+U, polymorph S446 (some columns)
ramp step   1: up U = 0.0000 eV  F+E_penalty+E_count = -177091.09795525 eV  (n_scf = 22, accepted)
ramp step   2: up U = 0.2500 eV  F+E_penalty+E_count = -177091.02036397 eV  (n_scf = 9, accepted)
ramp step   3: up U = 0.5000 eV  F+E_penalty+E_count = -177090.94476876 eV  (n_scf = 9, accepted)
ramp step   4: up U = 1.0000 eV  F+E_penalty+E_count = -177090.79931816 eV  (n_scf = 11, accepted)
ramp step   5: up U = 1.5000 eV  F+E_penalty+E_count = -177090.66113976 eV  (n_scf = 10, accepted)
ramp step   6: up U = 2.2500 eV  F+E_penalty+E_count = -177090.46659907 eV  (n_scf = 11, accepted)
ramp step   7: up U = 2.8400 eV  F+E_penalty+E_count = -177090.32356110 eV  (n_scf = 10, accepted)

The routes to the ground state at that U, polymorph S446. Each is named for its start, which the run is free to leave. The fillings tried have the nominal charge's count of electrons, or one within an electron of it. Where none of them beat the state that the search began with, an element's lowest filling is that state's
route                          E (eV)         gap (eV)  moments (μB)
lowest of all                  -177090.32609  2.032     Mn +4.58,-4.57
each element's lowest filling  -177090.32356  1.933     Mn +4.58,+4.57
Our code's search              -177090.32609  2.032     Mn +4.58,-4.57
U-ramping                      -177090.32356  1.933     Mn +4.58,+4.57

The state that goes on, after relaxation of the cell and atoms in r²SCAN+U+D4, polymorph S446
state      atoms  volume (Å³ an atom)  space group  E (eV)         gap (eV)  moments (μB)
filling 1  40     37.476               P1           -177093.34458  1.907     Mn +4.60,+4.60

The primitive cell to which the supercells and wavevectors below refer, and its spins, polymorph S446
a =  11.4412  -0.0339   0.0043  (Å; length 11.441)
b =  -0.0093  11.4754   0.0146  (Å; length 11.475)
c =   5.6748   5.5664  11.4270  (Å; length 13.920)
element  fractional position   moment (μB)
Mn       0.2525 0.2468 0.2473  +4.61
Mn       0.0030 0.5019 0.7485  +4.60

Collinear spin orders in r²SCAN+U, polymorph S446: the lowest 12 of 12, each against parallel spins in its own supercell (rows of the matrix on the primitive cell)
supercell    spins  above parallel (meV a primitive cell)  gap (eV)
101/010/002  uddu   -2.528                                 2.05
200/010/001  uddu   -2.462                                 2.04
100/010/002  uddu   -2.004                                 2.01
100/010/001  ud     -1.859                                 2.05
101/011/002  uudd   -1.608                                 2.08
101/011/002  uddu   -1.509                                 2.08
200/010/001  uudd   -1.064                                 2.03
101/010/002  uudd   -1.047                                 2.03
100/011/002  uudd   -0.880                                 2.12
100/011/002  uuud   -0.691                                 2.07
100/011/002  uddu   -0.508                                 2.08
100/010/002  uudd   -0.106                                 2.00

The order that is called the lowest from here on, polymorph S446
uddu in 101/010/002


Our DFT code, HSE06, polymorph S446, the lowest order, run in supercell 101/010/002
Crystal: 80 atoms, lattice volume = 2998.098 Å³
Magnetization: 0.0000 μB (352.0000 up, 352.0000 down)
Absolute magnetization: 20.2218 μB (∫|ρ↑−ρ↓|, with the PAW one-centre terms)
E sigma→0 (E₀):  -353490.477990 eV

Our DFT code, HSE06, polymorph S446, a rival (ud in 100/010/001), run in supercell 101/010/002
Crystal: 80 atoms, lattice volume = 2998.098 Å³
Magnetization: 0.0000 μB (352.0000 up, 352.0000 down)
Absolute magnetization: 20.2415 μB (∫|ρ↑−ρ↓|, with the PAW one-centre terms)
E sigma→0 (E₀):  -353490.471031 eV


Classical Monte Carlo on the fitted couplings, without anisotropy, polymorph S446. The order parameter m is the root of the spins' share in their strongest wavevector, and the other columns are the largest cell's. χ is from the net moment's mean square with nothing subtracted, so in a cell with a net moment it grows with the cell
T (K)  m, 432 spins  m, 1600 spins  m, 4704 spins  C (k_B a spin)  χ (μB/T a spin)  net moment / saturation  wavevector
1.04   0.891         0.887          0.883          1.01            0.392            0.004                    0.5 0 0.5
1.38   0.852         0.845          0.840          1.12            0.356            0.004                    0.5 0 0.5
1.83   0.793         0.782          0.776          1.26            0.352            0.005                    0.5 0 0.5
2.27   0.724         0.712          0.705          1.25            0.359            0.006                    0.5 0 0.5
3.01   0.555         0.528          0.514          2.18            0.428            0.007                    0.5 0 0.5
3.99   0.220         0.135          0.093          0.73            0.455            0.008                    0.5 0 0.417
5      0.179         0.107          0.068          0.36            0.447            0.009                    0.5 0.071 0.5
6.55   0.161         0.092          0.058          0.23            0.383            0.010                    0.429 0 0.417

Peaks in that Monte Carlo, polymorph S446
spins  peak of m's variance (K)  maximum of smoothed C (K)  its height (k_B a spin)
432    3.46                      3.23                       1.88
1600   3.41                      3.23                       1.89
4704   3.44                      3.23                       2.10
peak of m's variance for 8 sets of couplings drawn from the fit's errors, each cooled through half as many temperatures, 432 spins (K): 4.66, 3.1, 2.96, 3.1, 3.7, 3.1, 3.65, 2.64
their standard deviation (K): 0.63
m at the lowest temperature (0.108 K), from the smallest cell to the largest: 0.990, 0.989, 0.989
the largest cell's strongest wavevector at the 50 temperatures below the peak: 0.5 0 0.5 at 50
its highest m there: 0.989

The lowest order after its own relaxation in r²SCAN+U+D4, polymorph S446. A supercell has its own k-mesh, so this energy doesn't compare with the primitive cell's
state         atoms  volume (Å³ an atom)  space group  E (eV)         gap (eV)  moments (μB)
lowest order  80     37.476               P1           -354186.69444  2.049     Mn +4.60,-4.60,-4.60,+4.60


Our DFT code, the lowest of the runs with spin–orbit coupling, polymorph S446. Fully relativistic potentials give this energy a zero of its own.
Magnetization: |M| = 0.0000 μB,  M = (-0.0000, +0.0000, -0.0000) μB
E sigma→0 (E₀):  -353537.211280 eV
--- Hubbard shell moments (per corrected site; Tr N in electrons; μ in μ_B) ---
  shell 0 (Mn): Tr N=5.1998  μ_S=(+2.1487, -1.5438, -3.9663)  μ_L=(+0.0029, -0.0022, -0.0065)  μ=(+2.1517, -1.5460, -3.9728)
  shell 1 (Mn): Tr N=5.2102  μ_S=(-2.1427, +1.5394, +3.9548)  μ_L=(-0.0034, +0.0024, +0.0061)  μ=(-2.1461, +1.5418, +3.9609)
  shell 2 (Mn): Tr N=5.1998  μ_S=(-2.1487, +1.5438, +3.9663)  μ_L=(-0.0029, +0.0022, +0.0065)  μ=(-2.1517, +1.5460, +3.9728)
  shell 3 (Mn): Tr N=5.2102  μ_S=(+2.1427, -1.5394, -3.9548)  μ_L=(+0.0034, -0.0024, -0.0061)  μ=(+2.1461, -1.5418, -3.9609)



Our DFT code, high-frequency dielectric tensor by linear response in HSE06, polymorph S446, and the hybrid's share of exact exchange
  3.373   -0.012   -0.021
 -0.012    3.398   -0.034
 -0.021   -0.034    3.418
3 / trace = 3 / 10.189 = 0.294
Our DFT code warned that the k-mesh looks too coarse for this response.

On the structure relaxed in r2SCAN+EpsX+D4, polymorph S446 (80 atoms, P1, 36.909 Å³ an atom). The gaps are between the points of a coarse k-mesh, and so are upper limits
method and order                E (eV)         gap (eV)  net moment (μB)  moments (μB)
r2SCAN+EpsX+D4, lowest order    -354138.05284  3.972     0.0              Mn +4.62,-4.61,-4.62,+4.61
r2SCAN+EpsX+D4, parallel spins  -354138.04153  3.811     20.0             Mn +4.63,+4.61,+4.63,+4.61
HSE06+D4, lowest order          -353506.21269  2.734     0.0              Mn +4.57,-4.55,-4.57,+4.55

The lowest order's own cell after that relaxation, and its moments over 0.3 μB, polymorph S446
a =  -0.0044  11.3667   0.0265  (Å; length 11.367)
b =  -5.7623   5.5565  11.4653  (Å; length 13.983)
c =  16.9556   5.4992  11.3944  (Å; length 21.156)
element  fractional position   moment (μB)
Mn       0.2468 0.9967 0.2519  +4.62
Mn       0.4989 0.3741 0.3756  -4.61
Mn       0.2468 0.4967 0.7519  -4.62
Mn       0.4989 0.8741 0.8756  +4.61

Starting structure, polymorph S594, as r²SCAN+rVV10 relaxed it
atoms  volume (Å³ an atom)
40     37.085

Our DFT code, linear response in r²SCAN+U, polymorph S594, in a first state, with U in = Mn 4.0 eV, cell repeated 1×1×1
Crystal: 40 atoms, lattice volume = 1483.395 Å³
Mn (atom 0 and its equivalents): n₀ = 5.1865, χ₀ = -0.0534 eV⁻¹, χ = -0.0463 eV⁻¹, U = 2.850 eV
Mn (atom 1 and its equivalents): n₀ = 5.1878, χ₀ = -0.0535 eV⁻¹, χ = -0.0465 eV⁻¹, U = 2.812 eV
